# Inelastic neutron scattering: DyZnBi2Cl11, polymorph S70

The nominal charges in DyZnBi2Cl11 are Dy +3, Zn +2, Bi +3 and Cl -1.

Inelastic neutron scattering of polymorph S70: peaks of a powder's coherent one-phonon spectrum at 20 K, from the learned potential's phonons, averaged over Q from 2 to 10 1/Å
A peak is a bin, 0.50 meV wide, that stands over three combined standard errors above the dip between it and any higher one. The search starts after the first bin that lies wholly above 0.1 THz, and at most the ten highest are listed.
| Energy (meV) | THz | S (fm² per meV and atom) | Standard error of S over ten batches of directions |
| --- | --- | --- | --- |
| 4.3 | 1.03 | 0.7076 | ±0.0180 |
| 7.3 | 1.77 | 0.6338 | ±0.0141 |
| 9.3 | 2.25 | 0.4523 | ±0.0095 |
| 10.8 | 2.62 | 0.4187 | ±0.0103 |
| 12.8 | 3.10 | 0.4566 | ±0.0103 |
| 15.4 | 3.71 | 0.3676 | ±0.0074 |
| 17.9 | 4.32 | 0.3896 | ±0.0054 |
| 19.4 | 4.69 | 0.2702 | ±0.0071 |
| 20.4 | 4.93 | 0.2591 | ±0.0041 |
| 24.4 | 5.90 | 0.2247 | ±0.0042 |

Limits and warnings
The bars cover the sampling alone. Incoherent scattering, absorption, scattering by several phonons and the modes' widths are left out, as is which Q and E an instrument can reach.
For these phonons DFT's structure of S70 was relaxed afresh in the learned potential, which changed it by 0.3% in volume and up to 0.34 Å in an atom's place. The phonons are those of the result, which can differ from the search's structure too.
With the force constants interpolated between the supercell's own wave vectors, S70 has imaginary modes down to 0.26i THz, which are left out of any sum that meets them. At q = (0, −1/2, 0) in the conventional cell's reciprocal axes, interpolation gives 0.26i THz, and a supercell that holds that wave vector gives 0.25 THz. So that mode is an artefact of the interpolation.
In S70 47% of the rms force at 600 K isn't harmonic, so its values at that temperature and above are rough.
For Bi in S70 42% of the rms force isn't harmonic at 300 K, so that element's motion is rough from there.
No separate long-range electric term is added to the phonons, so the splitting of longitudinal from transverse optical modes is missing at Γ and rough near it.
Neutrons are strongly absorbed by natural Dy, and that absorption is left out.

Wall time and hardware
The phonons, the pair distributions and the neutron spectra together, in the learned potential, for S70 (30 atoms in the cell): 25 s on one H100 and 20 CPU cores, both shared with up to five other calculations.
